# A swap for F1-21: V3Sn5ClO12

Its self-consistent runs, the preliminary ones and those for corrections included. Energies and band edges depend on the program, functional, cutoff and k-points
| Program | Functional | Cutoff (eV) | Cell | Å³/atom | k-points | Energy (eV) | Pressure (GPa) | Largest force (eV/Å) |
| --- | --- | --- | --- | --- | --- | --- | --- | --- |
| Our DFT code | r2scan+rvv10 (spin) | 500 | Sn15V9O36Cl3 | 13.044 | 10 | −140535.12168 | −0.271 | 0.2330 |
| Our DFT code | r2scan+rvv10 (spin) | 500 | Sn15V9O36Cl3 | 13.026 | 31 | −140535.02423 | 0.004 | 0.0069 |
| Our DFT code | r2scan+rvv10 (spin) | 500 | Sn15V9O36Cl3 | 13.026 | 62 | −140535.01614 | 0.013 | 0.2398 |
| Our DFT code | r2scan+rvv10 (spin) | 500 | Sn15V9O36Cl3 | 13.023 | 62 | −140535.04279 | −0.002 | 0.0099 |
| Our DFT code | r2scan+rvv10 (spin) | 500 | Sn15V9O36Cl3 | 13.023 | 14 | −140535.06909 | −0.205 | 0.0175 |
| Our DFT code | r2scan+rvv10 (spin) | 500 | Sn15V9O36Cl3 | 13.023 | 14 | −140534.95796 | −0.179 | 0.2787 |
| Our DFT code | r2scan+rvv10 (spin) | 500 | Sn15V9O36Cl3 | 13.023 | 14 | −140535.28859 | −0.096 | 0.0074 |
| Our DFT code | r2scan+rvv10 (spin) | 500 | Sn15V9O36Cl3 | 13.023 | 14 | −140535.14422 | −0.076 | 0.8292 |
| Our DFT code | r2scan+rvv10 (spin) | 500 | Sn15V9O36Cl3 | 13.023 | 14 | −140535.15983 | −0.067 | 0.0157 |
| Our DFT code | r2scan+rvv10 (spin) | 500 | Sn15V9O36Cl3 | 13.023 | 14 | −140535.08597 | −0.039 | 0.3736 |
| Our DFT code | r2scan+rvv10 (spin) | 500 | Sn15V9O36Cl3 | 13.023 | 106 | −140535.04431 | 0.003 | 0.0763 |
| Our DFT code | r2scan+rvv10 (spin) | 500 | Sn15V9O36Cl3 | 13.023 | 62 | −140535.04279 |  |  |
| Our DFT code | r2scan+rvv10 (spin) | 500 | Sn15V9O36Cl3 | 13.023 | 14 | −140535.18362 | −0.006 | 0.1566 |
| Our DFT code | r2scan+rvv10 (spin) | 500 | Sn15V9O36Cl3 | 13.023 | 106 | −140535.14834 | −0.089 | 0.1196 |
| Our DFT code | r2scan+rvv10 (spin) | 500 | Sn15V9O36Cl3 | 13.023 | 106 | −140535.00994 | −0.061 | 0.0825 |
| Our DFT code | r2scan+rvv10 (spin) | 500 | Sn15V9O36Cl3 | 13.023 | 14 | −140535.19162 | 0.010 | 0.0162 |
